# A pull to the peak of the stress for F1-1: Ca3Sc2P4O16

Its self-consistent runs, the preliminary ones and those for corrections included. Energies and band edges depend on the cutoff and k-points, and different programs and functionals share no zero. A gap that is reported also takes in k-points off these meshes
| Program | Functional | Cutoff (eV) | Cell | Å³/atom | k-points | Energy (eV) | Band edges on its mesh (eV) | Pressure (GPa) | Largest force (eV/Å) |
| --- | --- | --- | --- | --- | --- | --- | --- | --- | --- |
| Our DFT code | r2scan+rvv10 | 500 | Ca6Sc4P8O32 | 12.652 | 10 | −43813.46331 | 4.7976 9.8085 | −0.000 | 0.0037 |
| Our DFT code | r2scan+rvv10 | 500 | Ca6Sc4P8O32 | 12.652 | 38 | −43813.46349 | 4.7984 9.8081 | −0.000 | 0.0038 |
| Our DFT code | r2scan+rvv10 | 500 | Ca6Sc4P8O32 | 12.708 | 14 | −43813.44069 | 4.7493 9.7478 | −0.357 | 0.0010 |
| Our DFT code | r2scan+rvv10 | 500 | Ca6Sc4P8O32 | 12.835 | 14 | −43813.41598 | 4.6467 9.6120 | −1.108 | 0.0017 |
| Our DFT code | r2scan+rvv10 | 500 | Ca6Sc4P8O32 | 12.835 | 14 | −43813.41069 | 4.6495 9.6254 | −1.224 | 0.0016 |
| Our DFT code | r2scan+rvv10 | 500 | Ca6Sc4P8O32 | 12.707 | 14 | −43813.41916 | 4.7521 9.7418 | −0.469 | 0.0010 |
| Our DFT code | r2scan+rvv10 | 500 | Ca6Sc4P8O32 | 12.707 | 14 | −43813.41885 | 4.7590 9.7572 | −0.307 | 0.0012 |
| Our DFT code | r2scan+rvv10 | 500 | Ca6Sc4P8O32 | 12.707 | 14 | −43813.42253 | 4.7583 9.7582 | −0.455 | 0.0013 |
| Our DFT code | r2scan+rvv10 | 500 | Ca6Sc4P8O32 | 12.712 | 14 | −43813.44097 | 4.7448 9.7415 | −0.378 | 0.0006 |
| Our DFT code | r2scan+rvv10 | 500 | Ca6Sc4P8O32 | 12.885 | 14 | −43813.13244 | 4.6139 9.5679 | −1.369 | 0.0008 |
| Our DFT code | r2scan+rvv10 | 500 | Ca6Sc4P8O32 | 12.876 | 14 | −43813.13394 | 4.6231 9.5803 | −1.329 | 0.0006 |
| Our DFT code | r2scan+rvv10 | 500 | Ca6Sc4P8O32 | 13.077 | 14 | −43812.28457 | 4.4886 9.3913 | −2.026 | 0.0086 |
| Our DFT code | r2scan+rvv10 | 500 | Ca6Sc4P8O32 | 13.125 | 14 | −43812.29427 | 4.4551 9.3548 | −2.194 | 0.0042 |
| Our DFT code | r2scan+rvv10 | 500 | Ca6Sc4P8O32 | 13.123 | 14 | −43812.29439 | 4.4572 9.3592 | −2.163 | 0.0072 |
| Our DFT code | r2scan+rvv10 | 500 | Ca6Sc4P8O32 | 13.353 | 14 | −43811.32095 | 4.3510 9.1786 | −2.198 | 0.0047 |
| Our DFT code | r2scan+rvv10 | 500 | Ca6Sc4P8O32 | 13.381 | 14 | −43811.33967 | 4.3266 9.1607 | −2.234 | 0.0031 |
| Our DFT code | r2scan+rvv10 | 500 | Ca6Sc4P8O32 | 13.381 | 14 | −43811.34103 | 4.3246 9.1585 | −2.226 | 0.0106 |
| Our DFT code | r2scan+rvv10 | 500 | Ca6Sc4P8O32 | 13.376 | 14 | −43811.34166 | 4.3254 9.1640 | −2.203 | 0.0062 |
| Our DFT code | r2scan+rvv10 | 500 | Ca6Sc4P8O32 | 13.607 | 14 | −43810.57538 | 4.3000 8.9289 | −1.183 | 0.0021 |
| Our DFT code | r2scan+rvv10 | 500 | Ca6Sc4P8O32 | 13.746 | 14 | −43810.76721 | 4.1436 8.8529 | −1.958 | 0.0021 |
| Our DFT code | r2scan+rvv10 | 500 | Ca6Sc4P8O32 | 13.826 | 14 | −43810.78554 | 4.1296 8.8376 | −2.335 | 0.0074 |
| Our DFT code | r2scan+rvv10 | 500 | Ca6Sc4P8O32 | 13.760 | 14 | −43810.81431 | 4.1516 8.8810 | −2.084 | 0.0032 |
| Our DFT code | r2scan+rvv10 | 500 | Ca6Sc4P8O32 | 13.754 | 14 | −43810.81563 | 4.1560 8.8929 | −2.101 | 0.0013 |
| Our DFT code | r2scan+rvv10 | 500 | Ca6Sc4P8O32 | 13.749 | 14 | −43810.81867 | 4.0779 8.9108 | −2.378 | 0.0070 |
| Our DFT code | r2scan+rvv10 | 500 | Ca6Sc4P8O32 | 13.691 | 14 | −43810.80390 | 4.1572 8.8937 | −2.595 | 0.0087 |
| Our DFT code | r2scan+rvv10 | 500 | Ca6Sc4P8O32 | 13.733 | 14 | −43810.82642 | 4.0992 8.9175 | −2.403 | 0.0091 |
| Our DFT code | r2scan+rvv10 | 500 | Ca6Sc4P8O32 | 13.737 | 14 | −43810.82757 | 4.0958 8.9156 | −2.466 | 0.0021 |
| Our DFT code | r2scan+rvv10 | 500 | Ca6Sc4P8O32 | 13.731 | 14 | −43810.83039 | 4.1014 8.9301 | −2.481 | 0.0117 |
| Our DFT code | r2scan+rvv10 | 500 | Ca6Sc4P8O32 | 13.702 | 14 | −43810.88864 | 4.1433 8.9764 | −2.670 | 0.0065 |
| Our DFT code | r2scan+rvv10 | 500 | Ca6Sc4P8O32 | 13.682 | 14 | −43810.89102 | 4.1615 8.9903 | −2.652 | 0.0091 |
| Our DFT code | r2scan+rvv10 | 500 | Ca6Sc4P8O32 | 13.649 | 14 | −43810.85848 | 4.2040 9.0288 | −2.281 | 0.0081 |
| Our DFT code | r2scan+rvv10 | 500 | Ca6Sc4P8O32 | 14.048 | 14 | −43809.44273 | 3.9192 8.4995 | −2.678 | 0.0099 |
| Our DFT code | r2scan+rvv10 | 500 | Ca6Sc4P8O32 | 14.117 | 14 | −43809.71929 | 4.0052 8.6085 | −2.170 | 0.0095 |
| Our DFT code | r2scan+rvv10 | 500 | Ca6Sc4P8O32 | 14.099 | 14 | −43809.91316 | 4.0065 8.6896 | −2.244 | 0.0077 |
| Our DFT code | r2scan+rvv10 | 500 | Ca6Sc4P8O32 | 14.058 | 14 | −43809.93439 | 4.0328 8.7105 | −2.171 | 0.0078 |
| Our DFT code | r2scan+rvv10 | 500 | Ca6Sc4P8O32 | 14.043 | 14 | −43809.93485 | 4.0408 8.7226 | −2.114 | 0.0106 |
| Our DFT code | r2scan+rvv10 | 500 | Ca6Sc4P8O32 | 14.025 | 14 | −43809.93495 | 4.0551 8.7345 | −2.044 | 0.0075 |
| Our DFT code | r2scan+rvv10 | 500 | Ca6Sc4P8O32 | 13.562 | 14 | −43811.23559 | 4.2993 9.1017 | −1.725 | 0.0053 |
| Our DFT code | r2scan+rvv10 | 500 | Ca6Sc4P8O32 | 13.647 | 14 | −43811.32916 | 4.1411 9.0264 | −2.351 | 0.0032 |
| Our DFT code | r2scan+rvv10 | 500 | Ca6Sc4P8O32 | 13.612 | 14 | −43811.38107 | 4.1751 9.0613 | −2.294 | 0.0086 |
| Our DFT code | r2scan+rvv10 | 500 | Ca6Sc4P8O32 | 13.587 | 14 | −43811.39573 | 4.2008 9.0810 | −2.214 | 0.0054 |
| Our DFT code | r2scan+rvv10 | 500 | Ca6Sc4P8O32 | 13.537 | 14 | −43811.40215 | 4.2714 9.1234 | −2.129 | 0.0031 |
| Our DFT code | r2scan+rvv10 | 500 | Ca6Sc4P8O32 | 13.537 | 14 | −43811.40243 | 4.2702 9.1234 | −2.092 | 0.0048 |
| Our DFT code | r2scan+rvv10 | 500 | Ca6Sc4P8O32 | 13.883 | 14 | −43810.36831 | 4.0705 8.8428 | −1.784 | 0.0078 |
| Our DFT code | r2scan+rvv10 | 500 | Ca6Sc4P8O32 | 13.903 | 14 | −43810.36857 | 4.0514 8.8311 | −1.929 | 0.0096 |
| Our DFT code | r2scan+rvv10 | 500 | Ca6Sc4P8O32 | 13.922 | 14 | −43810.36992 | 4.0399 8.8193 | −1.952 | 0.0046 |
| Our DFT code | r2scan+rvv10 | 500 | Ca6Sc4P8O32 | 13.914 | 14 | −43810.37053 | 4.0465 8.8228 | −1.920 | 0.0046 |
| Our DFT code | r2scan+rvv10 | 500 | Ca6Sc4P8O32 | 13.638 | 14 | −43811.14841 | 4.1844 9.0325 | −2.335 | 0.0134 |
| Our DFT code | r2scan+rvv10 | 500 | Ca6Sc4P8O32 | 13.601 | 14 | −43811.15864 | 4.2221 9.0632 | −2.313 | 0.0063 |
| Our DFT code | r2scan+rvv10 | 500 | Ca6Sc4P8O32 | 13.835 | 14 | −43810.56165 | 4.0465 8.8555 | −1.869 | 0.0046 |
| Our DFT code | r2scan+rvv10 | 500 | Ca6Sc4P8O32 | 13.818 | 14 | −43810.55115 | 4.0642 8.8822 | −2.452 | 0.0062 |
| Our DFT code | r2scan+rvv10 | 500 | Ca6Sc4P8O32 | 13.839 | 14 | −43810.58566 | 4.0557 8.8696 | −1.981 | 0.0072 |
| Our DFT code | r2scan+rvv10 | 500 | Ca6Sc4P8O32 | 13.844 | 14 | −43810.58604 | 4.0590 8.8658 | −1.974 | 0.0067 |
